# HSE06 under pressure for S1: Cs2SrRhCl7

Its self-consistent runs, the preliminary ones and those for corrections included. Energies and band edges depend on the cutoff and k-points, and different programs and functionals share no zero. A gap that is reported also takes in k-points off these meshes
| Program | Functional | Cutoff (eV) | Cell | Å³/atom | k-points | Energy (eV) | Band edges on its mesh (eV) | Pressure (GPa) | Largest force (eV/Å) |
| --- | --- | --- | --- | --- | --- | --- | --- | --- | --- |
| Our DFT code | r2scan+rvv10 | 500 | Cs4Sr2Rh2Cl14 | 29.487 | 24 | −57873.22025 | 3.4787 5.5548 | −0.064 | 0.0019 |
| Our DFT code | r2scan+rvv10 | 500 | Cs4Sr2Rh2Cl14 | 29.783 | 24 | −57873.20737 | 3.3762 5.4569 | −0.261 | 0.0008 |
| Our DFT code | r2scan+rvv10 | 500 | Cs4Sr2Rh2Cl14 | 29.783 | 24 | −57873.21212 | 3.3978 5.4704 | −0.255 | 0.0014 |
| Our DFT code | r2scan+rvv10 | 500 | Cs4Sr2Rh2Cl14 | 29.783 | 24 | −57873.21235 | 3.3873 5.4683 | −0.204 | 0.0009 |
| Our DFT code | r2scan+rvv10 | 500 | Cs4Sr2Rh2Cl14 | 29.487 | 24 | −57873.21963 | 3.4784 5.5545 | −0.061 | 0.0011 |
| Our DFT code | r2scan+rvv10 | 500 | Cs4Sr2Rh2Cl14 | 28.903 | 24 | −57873.21123 | 3.6824 5.7377 | 0.312 | 0.0019 |
| Our DFT code | r2scan+rvv10 | 500 | Cs4Sr2Rh2Cl14 | 30.083 | 24 | −57873.20091 | 3.2847 5.3775 | −0.386 | 0.0016 |
| Our DFT code | r2scan+rvv10 | 500 | Cs4Sr2Rh2Cl14 | 28.903 | 24 | −57873.21103 | 3.6815 5.7375 | 0.312 | 0.0010 |
| Our DFT code | r2scan+rvv10 | 500 | Cs4Sr2Rh2Cl14 | 30.083 | 24 | −57873.20114 | 3.2848 5.3784 | −0.385 | 0.0015 |
| Our DFT code | hse06 | 500 | Cs4Sr2Rh2Cl14 | 29.487 | 4 | −57767.52034 | 2.6075 6.1631 |  |  |
| Our DFT code | r2scan+rvv10 | 500 | Cs4Sr2Rh2Cl14 | 28.903 | 10 | −57873.21103 | 3.6730 5.7828 |  |  |
| Our DFT code | r2scan+rvv10 | 500 | Cs4Sr2Rh2Cl14 | 29.487 | 9 | −57873.22019 | 3.4885 5.5205 |  |  |
| Our DFT code | r2scan+rvv10 | 500 | Cs4Sr2Rh2Cl14 | 30.083 | 9 | −57873.20110 | 3.2908 5.3468 |  |  |
| Our DFT code | hse06 | 500 | Cs4Sr2Rh2Cl14 | 28.903 | 4 | −57767.40753 | 2.8102 6.3409 |  |  |
| Our DFT code | hse06 | 500 | Cs4Sr2Rh2Cl14 | 29.487 | 4 | −57767.51794 | 2.6102 6.1607 |  |  |
| Our DFT code | hse06 | 500 | Cs4Sr2Rh2Cl14 | 30.083 | 4 | −57767.60254 | 2.4131 5.9839 |  |  |
